# Thermal expansion and heat capacity: Sc3Si2As3F32, polymorph S1

The nominal charges in Sc3Si2As3F32 are Sc +3, Si +4, As +5 and F -1.

The phonons here are calculated in the learned interatomic potential that was used for the structure search.

## Polymorph S1

The structure (P1, 40 atoms) was taken from DFT and relaxed again in the learned potential, since phonons need a structure at rest in the forces that are used. Its volume went from 14.062 to 14.589 Å³ per atom, a change of 3.7%, and the furthest that an atom moved within the cell was 0.238 Å. The conventional cell is then a = 7.232, b = 7.753 and c = 11.490 Å, with α = 77.1°, β = 72.8° and γ = 73.7°.

The force constants come from moving each of the 40 atoms of the primitive cell by ±0.02 Å along three axes, in a supercell of 2800 atoms whose shortest repeat is 36.4 Å. On a mesh of 10×8×6 wave vectors, which avoids Γ, the frequencies reach 32.02 THz and average 10.79 THz. As interpolated, the lowest is imaginary, at 0.24i THz, and the 0.05% of the modes that are imaginary or under 0.1 THz are left out of every sum.

The softest interpolated modes were calculated again in supercells that hold their wave vectors, which are given in the conventional cell's reciprocal axes.

| q | Atoms in the supercell | Lowest mode as interpolated (THz) | Calculated directly (THz) |
| --- | --- | --- | --- |
| (−1/24, −1/6, −1/12) | 960 | 0.29i | 0.26 |
| (0, 0, 1/2) | 80 | 0.25i | 0.34 |
| (0, 1/8, 1/4) | 320 | 0.29i | 0.35 |

The harmonic modes give the following.

| T (K) | Heat capacity at a fixed cell (J/(K mol of atoms)) | Vibrational entropy (J/(K mol of atoms)) |
| --- | --- | --- |
| 50 | 4.95 | 3.88 |
| 100 | 9.14 | 8.62 |
| 150 | 12.72 | 13.03 |
| 200 | 15.43 | 17.08 |
| 250 | 17.44 | 20.75 |
| 300 | 18.93 | 24.07 |
| 350 | 20.06 | 27.08 |
| 400 | 20.92 | 29.82 |
| 450 | 21.59 | 32.32 |
| 500 | 22.11 | 34.62 |
| 600 | 22.86 | 38.72 |
| 700 | 23.35 | 42.29 |
| 800 | 23.69 | 45.43 |
| 900 | 23.94 | 48.24 |
| 1000 | 24.11 | 50.77 |

As a test, six supercells were drawn from the harmonic phonons' own distribution of displacements, with zero-point motion. This is the rms force that the harmonic constants miss in them, as a share of the whole, at the first of 100, 300 and 600 K where it passes 40%. The test's supercell is smaller than the phonons', and has harmonic constants of its own. A large share need not shift an element's mean frequency much.

| T (K) | All atoms of S1 | F | Si | Sc | As |
| --- | --- | --- | --- | --- | --- |
| 300 | 55% | 63% | 41% | 33% | 33% |

Polymorph S1's thermal expansion couldn't be calculated. To first order, warming to 300 K would strain it by 2.4% in the mean and 7.8% along one direction, and that theory is used only up to 1.7% and 3%. On the 10×8×6 mesh that gives the expansion, which can miss softer modes between its points, its lowest interpolated branch reaches 0.24i THz, and so soft a branch can make the strains from warming far too large. With the force constants interpolated between the supercell's own wave vectors, S1 has imaginary modes down to 0.29i THz, which are left out of any sum that meets them. At q = (0, 1/8, 1/4) in the conventional cell's reciprocal axes, interpolation gives 0.29i THz, and a supercell that holds that wave vector gives 0.35 THz. So that mode is an artefact of the interpolation. In S1 55% of the rms force at 300 K isn't harmonic, so its values at that temperature and above are rough. No separate long-range electric term is added to the phonons, so the splitting of longitudinal from transverse optical modes is missing at Γ and rough near it. Values above room temperature assume that the phase survives.
